# A search for the easiest sulfiding for S227: MoXeO3

Its self-consistent runs, the preliminary ones and those for corrections included. Energies and band edges depend on the cutoff and k-points, and different programs and functionals share no zero
| Program | Functional | Cutoff (eV) | Cell | Å³/atom | k-points | Energy (eV) | Pressure (GPa) | Largest force (eV/Å) |
| --- | --- | --- | --- | --- | --- | --- | --- | --- |
| VASP | r2scan+rvv10 (spin) | 500 | Xe4 | 72.610 | 8 | −93.58586 |  | 0.0000 |
| VASP | r2scan+rvv10 | 600 | Xe4 | 57.810 | 4 | −93.69033 | −0.002 | 0.0000 |
| VASP | r2scan+rvv10 | 600 | Xe4 | 57.743 | 8 | −93.69119 | −0.000 | 0.0000 |
| VASP | r2scan+rvv10 | 600 | Xe4 | 57.743 | 16 | −93.69341 | −0.006 | 0.0000 |
| VASP | r2scan+rvv10 (spin) | 500 | Mo8O24 | 13.628 | 8 | −418.47208 |  | 0.2303 |
| VASP | r2scan+rvv10 | 600 | Mo8O24 | 12.760 | 5 | −418.72738 | 0.097 | 0.0213 |
| VASP | r2scan+rvv10 | 600 | Mo8O24 | 12.760 | 20 | −418.75493 | 0.045 | 0.0512 |
| VASP | r2scan+rvv10 (spin) | 500 | Xe2 | 71.312 | 8 | −46.79944 |  | 0.0000 |
| VASP | r2scan+rvv10 | 600 | Xe2 | 57.762 | 8 | −46.84561 | −0.001 | 0.0000 |
| VASP | r2scan+rvv10 | 600 | Xe2 | 57.739 | 8 | −46.84560 | 0.002 | 0.0000 |
| VASP | r2scan+rvv10 | 600 | Xe2 | 57.739 | 24 | −46.84673 | −0.006 | 0.0000 |
| VASP | r2scan+rvv10 (spin) | 500 | Mo4O12 | 13.665 | 10 | −209.17917 |  | 0.2299 |
| VASP | r2scan+rvv10 | 600 | Mo4O12 | 12.646 | 8 | −209.39444 | −0.119 | 0.0109 |
| VASP | r2scan+rvv10 | 600 | Mo4O12 | 12.620 | 8 | −209.39530 | 0.013 | 0.0112 |
| VASP | r2scan+rvv10 | 600 | Mo4O12 | 12.620 | 33 | −209.39897 | −0.002 | 0.0308 |
| VASP | r2scan+rvv10 (spin) | 500 | Mo4O12 | 12.693 | 10 | −208.95015 |  | 0.0631 |
| VASP | r2scan+rvv10 | 600 | Mo4O12 | 12.359 | 8 | −208.99247 | −0.015 | 0.0135 |
| VASP | r2scan+rvv10 | 600 | Mo4O12 | 12.359 | 32 | −209.00027 | −0.042 | 0.0364 |
| VASP | r2scan+rvv10 | 600 | S1H2 | 650.000 | 1 | −14.82476 | −0.001 | 0.0001 |
| VASP | r2scan+rvv10 | 600 | O1H2 | 650.000 | 1 | −15.06425 | −0.002 | 0.0013 |
| VASP | r2scan+rvv10 | 600 | O1H2 | 650.000 | 1 | −15.06426 | −0.002 | 0.0012 |
| VASP | r2scan+rvv10 (spin) | 500 | Mo16O44 | 14.506 | 6 | −807.49900 |  | 0.3251 |
| VASP | r2scan+rvv10 (spin) | 600 | Mo16O44 | 14.674 | 6 | −807.84219 | −0.006 | 0.0300 |
| VASP | r2scan+rvv10 (spin) | 600 | Mo16O44 | 14.673 | 6 | −807.84218 | −0.016 | 0.0301 |
| VASP | r2scan+rvv10 (spin) | 500 | Mo16O44 | 14.674 | 8 | −807.51841 |  | 0.0961 |
| VASP | r2scan+rvv10 | 500 | Mo16O44 | 14.674 | 8 | −807.41122 |  | 0.0735 |
| VASP | r2scan+rvv10 (spin) | 500 | Mo16O44 | 14.674 | 8 | −807.50428 |  | 0.1048 |
| VASP | r2scan+rvv10 (spin) | 500 | Mo16O44 | 14.674 | 8 | −807.45642 |  | 0.0725 |
| VASP | r2scan+rvv10 (spin) | 500 | Mo16O44 | 14.674 | 8 | −807.45601 |  | 0.0728 |
| VASP | r2scan+rvv10 (spin) | 500 | Mo16O44 | 14.674 | 8 | −807.51859 |  | 0.0946 |
| VASP | r2scan+rvv10 (spin) | 500 | Mo16O44 | 14.674 | 8 | −807.51864 |  | 0.0951 |
| VASP | r2scan+rvv10 (spin) | 600 | Mo16O44 | 14.674 | 21 | −807.80134 | −0.017 | 0.0377 |
| VASP | r2scan+rvv10 (spin) | 600 | Mo16O44 | 14.674 | 21 | −807.80134 | −0.011 | 0.0377 |
| VASP | r2scan+rvv10 (spin) | 500 | Mo2S4 | 19.670 | 14 | −90.48011 |  | 0.0332 |
| VASP | r2scan+rvv10 | 600 | Mo2S4 | 18.094 | 10 | −90.57042 | −0.039 | 0.0107 |
| VASP | r2scan+rvv10 | 600 | Mo2S4 | 18.039 | 10 | −90.57048 | 0.004 | 0.0014 |
| VASP | r2scan+rvv10 | 600 | Mo2S4 | 18.039 | 28 | −90.57074 | 0.106 | 0.0059 |
| VASP | r2scan+rvv10 (spin) | 500 | Mo8S4O32 | 14.106 | 6 | −511.13136 |  | 0.3178 |
| VASP | r2scan+rvv10 (spin) | 600 | Mo8S4O32 | 13.631 | 6 | −511.46935 | −0.030 | 0.0367 |
| VASP | r2scan+rvv10 | 500 | Mo8S4O32 | 13.631 | 10 | −511.42722 |  | 0.0669 |
| VASP | r2scan+rvv10 (spin) | 500 | Mo8S4O32 | 13.631 | 10 | −511.42806 |  | 0.0619 |
| VASP | r2scan+rvv10 (spin) | 500 | Mo8S4O32 | 13.631 | 10 | −511.42804 |  | 0.0624 |
| VASP | r2scan+rvv10 (spin) | 500 | Mo8S4O32 | 13.631 | 10 | −511.42803 |  | 0.0630 |
| VASP | r2scan+rvv10 (spin) | 500 | Mo8S4O32 | 13.631 | 10 | −511.42729 |  | 0.0646 |
| VASP | r2scan+rvv10 (spin) | 500 | Mo8S4O32 | 13.631 | 10 | −511.42806 |  | 0.0624 |
| VASP | r2scan+rvv10 (spin) | 600 | Mo8S4O32 | 13.631 | 28 | −511.57446 | −0.107 | 0.0575 |
| VASP | r2scan+rvv10 (spin) | 600 | Mo8S4O32 | 13.631 | 28 | −511.57446 | −0.104 | 0.0573 |
| VASP | r2scan+rvv10 (spin) | 500 | Mo18O50 | 15.200 | 6 | −911.78116 |  | 0.5135 |
| VASP | r2scan+rvv10 (spin) | 600 | Mo18O50 | 14.729 | 6 | −912.45081 | −0.016 | 0.0238 |
| VASP | r2scan+rvv10 (spin) | 600 | Mo18O50 | 14.729 | 6 | −912.45085 | −0.014 | 0.0241 |
| VASP | r2scan+rvv10 (spin) | 500 | Mo18O50 | 14.729 | 8 | −912.09537 |  | 0.0886 |
| VASP | r2scan+rvv10 | 500 | Mo18O50 | 14.729 | 8 | −911.99238 |  | 0.0683 |
| VASP | r2scan+rvv10 (spin) | 500 | Mo18O50 | 14.729 | 8 | −912.09521 |  | 0.0876 |
| VASP | r2scan+rvv10 (spin) | 500 | Mo18O50 | 14.729 | 8 | −912.09084 |  | 0.0917 |
| VASP | r2scan+rvv10 (spin) | 500 | Mo18O50 | 14.729 | 10 | −912.06619 |  | 0.0913 |
| VASP | r2scan+rvv10 (spin) | 500 | Mo18O50 | 14.729 | 8 | −912.09509 |  | 0.0880 |
| VASP | r2scan+rvv10 (spin) | 500 | Mo18O50 | 14.729 | 8 | −912.09512 |  | 0.0875 |
| VASP | r2scan+rvv10 | 600 | Mo18O50 | 14.729 | 18 | −912.30134 | 0.010 | 0.0560 |
| VASP | r2scan+rvv10 (spin) | 500 | Mo17O47 | 13.622 | 5 | −859.38102 |  | 0.8182 |
| VASP | r2scan+rvv10 (spin) | 500 | Mo16O46 | 14.401 | 4 | −822.27199 |  | 0.4750 |
| VASP | r2scan+rvv10 (spin) | 600 | Mo16O46 | 14.043 | 6 | −822.72900 | −0.034 | 0.0158 |
| VASP | r2scan+rvv10 (spin) | 600 | Mo16O46 | 14.029 | 6 | −822.72842 | 0.020 | 0.0239 |
| VASP | r2scan+rvv10 (spin) | 500 | Mo16O46 | 14.043 | 9 | −822.56302 |  | 0.0480 |
| VASP | r2scan+rvv10 | 500 | Mo16O46 | 14.043 | 9 | −822.56299 |  | 0.0474 |
| VASP | r2scan+rvv10 (spin) | 500 | Mo16O46 | 14.043 | 9 | −822.56302 |  | 0.0461 |
| VASP | r2scan+rvv10 (spin) | 500 | Mo16O46 | 14.043 | 9 | −822.56302 |  | 0.0459 |
| VASP | r2scan+rvv10 (spin) | 500 | Mo16O46 | 14.043 | 9 | −822.56305 |  | 0.0451 |
| VASP | r2scan+rvv10 (spin) | 500 | Mo16O46 | 14.043 | 9 | −822.56306 |  | 0.0447 |
| VASP | r2scan+rvv10 | 600 | Mo16O46 | 14.043 | 21 | −822.72988 | −0.001 | 0.3047 |
